# A search for the voltage window for F1-1: Ca3Cr2Ga2O3F18

Its self-consistent runs, the preliminary ones and those for corrections included. Energies and band edges depend on the cutoff and k-points, and different programs and functionals share no zero
| Program | Functional | Cutoff (eV) | Cell | Å³/atom | k-points | Energy (eV) | Pressure (GPa) | Largest force (eV/Å) |
| --- | --- | --- | --- | --- | --- | --- | --- | --- |
| VASP | r2scan+rvv10 (spin) | 500 | O8 | 12.975 | 12 | −45.84282 |  | 0.6843 |
| VASP | r2scan+rvv10 (spin) | 600 | O8 | 16.454 | 12 | −46.56325 | 0.070 | 0.0352 |
| VASP | r2scan+rvv10 (spin) | 600 | O8 | 16.393 | 9 | −46.56359 | 0.007 | 0.0042 |
| VASP | r2scan+rvv10 | 500 | O8 | 16.393 | 9 | −40.87265 |  | 0.2181 |
| VASP | r2scan+rvv10 (spin) | 500 | O8 | 16.393 | 9 | −46.54343 |  | 0.1065 |
| VASP | r2scan+rvv10 (spin) | 500 | O8 | 16.393 | 9 | −46.54144 |  | 0.0978 |
| VASP | r2scan+rvv10 (spin) | 500 | O16 | 16.393 | 9 | −93.06972 |  | 0.0945 |
| VASP | r2scan+rvv10 (spin) | 500 | O16 | 16.393 | 10 | −93.08538 |  | 0.0902 |
| VASP | r2scan+rvv10 (spin) | 600 | O8 | 16.393 | 26 | −46.56325 | −0.108 | 0.0045 |
| VASP | r2scan+rvv10 (spin) | 500 | O8 | 12.975 | 24 | −45.84319 |  | 0.6848 |
| VASP | r2scan+rvv10 (spin) | 500 | O8 | 12.975 | 24 | −46.15198 |  | 0.6853 |
| VASP | r2scan+rvv10 (spin) | 500 | O16 | 12.975 | 22 | −92.15458 |  | 0.7489 |
| VASP | r2scan+rvv10 (spin) | 500 | Ca1F2 | 13.533 | 10 | −30.16720 |  | 0.0000 |
| VASP | r2scan+rvv10 | 600 | Ca1F2 | 13.219 | 8 | −30.17696 | 0.033 | 0.0000 |
| VASP | r2scan+rvv10 | 600 | Ca1F2 | 13.219 | 29 | −30.17706 | 0.017 | 0.0000 |
| VASP | r2scan+rvv10 (spin) | 500 | Cr2F6 | 11.575 | 13 | −74.85068 |  | 0.0177 |
| VASP | r2scan+rvv10 (spin) | 600 | Cr2F6 | 11.191 | 10 | −74.88554 | 0.050 | 0.0009 |
| VASP | r2scan+rvv10 | 500 | Cr2F6 | 11.191 | 13 | −69.35728 |  | 0.3524 |
| VASP | r2scan+rvv10 (spin) | 500 | Cr2F6 | 11.191 | 13 | −74.86256 |  | 0.0130 |
| VASP | r2scan+rvv10 (spin) | 500 | Cr2F6 | 11.191 | 13 | −74.87899 |  | 0.0299 |
| VASP | r2scan+rvv10 (spin) | 500 | Cr4F12 | 11.191 | 16 | −149.72377 |  | 0.0511 |
| VASP | r2scan+rvv10 (spin) | 500 | Cr4F12 | 11.191 | 8 | −149.74212 |  | 0.0529 |
| VASP | r2scan+rvv10 (spin) | 600 | Cr2F6 | 11.191 | 32 | −74.90260 | −0.346 | 0.0463 |
| VASP | r2scan+rvv10 (spin) | 500 | Ga2F6 | 11.514 | 13 | −62.15331 |  | 0.0477 |
| VASP | r2scan+rvv10 | 600 | Ga2F6 | 11.168 | 10 | −62.16987 | −0.005 | 0.0019 |
| VASP | r2scan+rvv10 | 600 | Ga2F6 | 11.168 | 32 | −62.17049 | −0.066 | 0.0021 |
| VASP | r2scan+rvv10 (spin) | 500 | Cr1Ga1F6 | 11.720 | 14 | −68.48289 |  | 0.0373 |
| VASP | r2scan+rvv10 (spin) | 600 | Cr1Ga1F6 | 11.231 | 10 | −68.51746 | 0.033 | 0.0044 |
| VASP | r2scan+rvv10 | 500 | Cr1Ga1F6 | 11.231 | 14 | −65.20438 |  | 0.1986 |
| VASP | r2scan+rvv10 (spin) | 500 | Cr1Ga1F6 | 11.231 | 14 | −68.50697 |  | 0.0247 |
| VASP | r2scan+rvv10 (spin) | 500 | Cr2Ga2F12 | 11.231 | 20 | −137.00609 |  | 0.0260 |
| VASP | r2scan+rvv10 (spin) | 500 | Cr2Ga2F12 | 11.231 | 8 | −137.01563 |  | 0.0241 |
| VASP | r2scan+rvv10 (spin) | 600 | Cr1Ga1F6 | 11.231 | 40 | −68.51785 | 0.008 | 0.0042 |
| VASP | r2scan+rvv10 (spin) | 500 | Ca8Ga4F28 | 13.322 | 6 | −365.58950 |  | 0.0827 |
| VASP | r2scan+rvv10 | 600 | Ca8Ga4F28 | 13.079 | 5 | −365.60674 | 0.004 | 0.0111 |
| VASP | r2scan+rvv10 | 600 | Ca8Ga4F28 | 13.079 | 16 | −365.60747 | 0.286 | 0.0108 |
| VASP | r2scan+rvv10 (spin) | 500 | F10Ga2Ca2 | 13.972 | 12 | −122.42383 |  | 0.0773 |
| VASP | r2scan+rvv10 | 600 | F10Ga2Ca2 | 13.834 | 8 | −122.39071 | −0.039 | 0.0058 |
| VASP | r2scan+rvv10 | 600 | F10Ga2Ca2 | 13.834 | 33 | −122.39083 | −0.039 | 0.0057 |
| VASP | r2scan+rvv10 (spin) | 500 | Cr4O8F2 | 13.114 | 12 | −148.37893 |  | 0.2997 |
| VASP | r2scan+rvv10 (spin) | 600 | Cr4O8F2 | 12.289 | 12 | −148.57606 | −0.167 | 0.0263 |
| VASP | r2scan+rvv10 (spin) | 600 | Cr4O8F2 | 12.303 | 13 | −148.57768 | 0.069 | 0.0090 |
| VASP | r2scan+rvv10 (spin) | 600 | Cr4O8F2 | 12.303 | 42 | −148.57764 | 0.091 | 0.0093 |
| VASP | r2scan+rvv10 | 500 | Cr4O8F2 | 12.303 | 20 | −144.34877 |  | 1.8814 |
| VASP | r2scan+rvv10 (spin) | 500 | Cr4O8F2 | 12.303 | 20 | −148.50084 |  | 0.0237 |
| VASP | r2scan+rvv10 (spin) | 500 | Cr4O8F2 | 12.303 | 20 | −148.51807 |  | 0.0639 |
| VASP | r2scan+rvv10 (spin) | 500 | Cr8O16F4 | 12.303 | 15 | −297.04510 |  | 0.0797 |
| VASP | r2scan+rvv10 (spin) | 500 | Cr4O8F2 | 12.303 | 23 | −148.50171 |  | 0.0213 |
| VASP | r2scan+rvv10 (spin) | 500 | Cr8O16F4 | 12.303 | 15 | −297.08758 |  | 0.0303 |
| VASP | r2scan+rvv10 | 600 | Cr4O8F2 | 12.008 | 13 | −145.00204 | 0.021 | 0.0194 |
| VASP | r2scan+rvv10 | 600 | Cr4O8F2 | 11.995 | 15 | −145.03704 | −0.001 | 0.0206 |
| VASP | r2scan+rvv10 (spin) | 600 | Cr8O16F4 | 12.303 | 26 | −297.22138 | −0.085 | 0.0506 |
| VASP | r2scan+rvv10 | 600 | Cr4O8F2 | 11.995 | 89 | −145.03245 | 0.074 | 0.0347 |
| VASP | r2scan+rvv10 (spin) | 500 | Cr4O8F2 | 13.114 | 25 | −148.38654 |  | 0.2977 |
| VASP | r2scan+rvv10 (spin) | 500 | Cr4O8F2 | 13.114 | 25 | −148.38654 |  | 0.2945 |
| VASP | r2scan+rvv10 (spin) | 500 | Cr4O8F2 | 13.114 | 25 | −148.40111 |  | 0.3000 |
| VASP | r2scan+rvv10 (spin) | 600 | Cr4O8F2 | 12.313 | 10 | −148.59796 | −0.004 | 0.0035 |
| VASP | r2scan+rvv10 (spin) | 600 | Cr4O8F2 | 12.327 | 10 | −148.59833 | −0.029 | 0.0042 |
| VASP | r2scan+rvv10 (spin) | 500 | Li2Ca2Ga2F12 | 12.060 | 8 | −149.60463 |  | 0.0907 |
| VASP | r2scan+rvv10 | 600 | Li2Ca2Ga2F12 | 11.916 | 6 | −149.60261 | −0.016 | 0.0019 |
| VASP | r2scan+rvv10 | 600 | Li2Ca2Ga2F12 | 11.916 | 17 | −149.60329 | −0.166 | 0.0024 |
| VASP | r2scan+rvv10 (spin) | 500 | Cr2O6 | 15.388 | 14 | −80.70137 |  | 0.6611 |
| VASP | r2scan+rvv10 | 600 | Cr2O6 | 13.752 | 12 | −80.84548 | 0.006 | 0.0144 |
| VASP | r2scan+rvv10 | 600 | Cr2O6 | 13.751 | 12 | −80.84603 | −0.017 | 0.0026 |
| VASP | r2scan+rvv10 | 600 | Cr2O6 | 13.751 | 40 | −80.84601 | −0.079 | 0.0030 |
| VASP | r2scan+rvv10 (spin) | 500 | Cr2O6 | 15.388 | 32 | −80.69974 |  | 0.6606 |
| VASP | r2scan+rvv10 (spin) | 500 | Cr2O6 | 15.388 | 32 | −80.69974 |  | 0.6578 |
| VASP | r2scan+rvv10 | 500 | Cr2O6 | 13.751 | 14 | −80.79513 |  | 0.0233 |
| VASP | r2scan+rvv10 (spin) | 500 | Cr4O12 | 15.388 | 22 | −161.42818 |  | 0.6687 |
| VASP | r2scan+rvv10 (spin) | 500 | Li4Cr2F10 | 10.122 | 12 | −128.21461 |  | 0.0746 |
| VASP | r2scan+rvv10 (spin) | 600 | Li4Cr2F10 | 10.062 | 12 | −128.25035 | 0.004 | 0.0070 |
| VASP | r2scan+rvv10 | 500 | Li4Cr2F10 | 10.062 | 12 | −122.00777 |  | 0.3714 |
| VASP | r2scan+rvv10 (spin) | 500 | Li4Cr2F10 | 10.062 | 12 | −128.22950 |  | 0.0311 |
| VASP | r2scan+rvv10 (spin) | 500 | Li4Cr2F10 | 10.062 | 12 | −128.22563 |  | 0.0295 |
| VASP | r2scan+rvv10 (spin) | 500 | Li8Cr4F20 | 10.062 | 7 | −256.47569 |  | 0.0344 |
| VASP | r2scan+rvv10 (spin) | 500 | Li4Cr2F10 | 10.062 | 14 | −128.23478 |  | 0.0328 |
| VASP | r2scan+rvv10 (spin) | 600 | Li4Cr2F10 | 10.062 | 40 | −128.25059 | −0.086 | 0.0070 |
